# A set of vacancies for F2-1: Y12ZnSn4

Its self-consistent runs, the preliminary ones and those for corrections included. Energies and band edges depend on the cutoff and k-points, and different programs and functionals share no zero. A gap that is reported also takes in k-points off these meshes
| Program | Functional | Cutoff (eV) | Cell | Å³/atom | k-points | Energy (eV) | Band edges on its mesh (eV) | Pressure (GPa) | Largest force (eV/Å) |
| --- | --- | --- | --- | --- | --- | --- | --- | --- | --- |
| Our DFT code | r2scan+rvv10 | 500 | Y24Zn2Sn8 | 29.161 | 7 | −147559.12747 |  | −0.089 | 0.0366 |
| Our DFT code | r2scan+rvv10 | 500 | Y24Zn2Sn8 | 29.112 | 15 | −147559.11690 |  | 0.002 | 0.0034 |
| Our DFT code | r2scan+rvv10 | 500 | Y24Zn2Sn8 | 29.112 | 32 | −147559.11318 |  | 0.004 | 0.0055 |
| Our DFT code | r2scan+rvv10 | 500 | Y47Zn4Sn16 | 29.547 | 7 | −291259.84080 |  | −0.815 | 0.0037 |
| Our DFT code | r2scan+rvv10 | 500 | Y47Zn4Sn16 | 29.547 | 7 | −291259.84083 |  | −0.816 | 0.0090 |
| Our DFT code | r2scan+rvv10 | 500 | Y47Zn4Sn16 | 29.547 | 7 | −291259.78550 |  | −0.813 | 0.0025 |
| Our DFT code | r2scan+rvv10 | 500 | Y24Zn2Sn8 | 29.112 | 85 | −147559.11868 |  | 0.012 | 0.0168 |
| Our DFT code | r2scan+rvv10 | 500 | Y24Zn2Sn8 | 29.112 | 15 | −147559.11690 |  |  |  |
| Our DFT code | r2scan+rvv10 | 500 | Y24Zn2Sn8 | 29.112 | 13 | −147559.11677 |  | 0.012 | 0.0211 |
| Our DFT code | r2scan+rvv10 | 500 | Y47Zn4Sn16 | 29.547 | 43 | −291259.84652 |  | −0.817 | 0.0104 |
| Our DFT code | r2scan+rvv10 | 500 | Y47Zn4Sn16 | 29.547 | 43 | −291259.78965 |  | −0.815 | 0.0104 |
| Our DFT code | r2scan+rvv10 | 500 | Y48Zn4Sn16 | 29.112 | 7 | −295118.23075 |  | 0.003 | 0.0216 |
| Our DFT code | r2scan+rvv10 | 500 | Y48Zn4Sn16 | 29.112 | 43 | −295118.23410 |  | 0.003 | 0.0263 |
| Our DFT code | r2scan+rvv10 | 500 | Y48Zn3Sn16 | 29.547 | 7 | −291792.85491 | 10.0980 10.1001 | −0.319 | 0.0052 |
| Our DFT code | r2scan+rvv10 | 500 | Y48Zn3Sn16 | 29.547 | 7 | −291792.80039 |  | −0.296 | 0.0091 |
| Our DFT code | r2scan+rvv10 | 500 | Y48Zn3Sn16 | 29.547 | 43 | −291792.85076 |  | −0.320 | 0.0112 |
| Our DFT code | r2scan+rvv10 | 500 | Y48Zn3Sn16 | 29.547 | 43 | −291792.80832 |  | −0.298 | 0.0136 |
| Our DFT code | r2scan+rvv10 | 500 | Y48Zn4Sn16 | 29.112 | 7 | −295118.23177 |  | 0.004 | 0.0116 |
| Our DFT code | r2scan+rvv10 | 500 | Y48Zn4Sn16 | 29.112 | 43 | −295118.23511 |  | 0.004 | 0.0139 |
| Our DFT code | r2scan+rvv10 | 500 | Y48Zn4Sn15 | 29.547 | 7 | −289078.14605 |  | −0.272 | 0.0147 |
| Our DFT code | r2scan+rvv10 | 500 | Y48Zn4Sn15 | 29.547 | 7 | −289078.14106 | 10.0054 10.0069 | −0.263 | 0.0109 |
| Our DFT code | r2scan+rvv10 | 500 | Y48Zn4Sn15 | 29.547 | 7 | −289078.15835 | 10.0057 10.0102 | −0.286 | 0.0240 |
| Our DFT code | r2scan+rvv10 | 500 | Y48Zn4Sn15 | 29.547 | 43 | −289078.16463 |  | −0.286 | 0.0278 |
| Our DFT code | r2scan+rvv10 | 500 | Y48Zn4Sn15 | 29.547 | 43 | −289078.15017 |  | −0.272 | 0.0175 |
| Our DFT code | r2scan+rvv10 | 500 | Y48Zn4Sn15 | 29.547 | 43 | −289078.13958 |  | −0.262 | 0.0132 |
| Our DFT code | r2scan+rvv10 | 500 | Y48Zn4Sn16 | 29.112 | 7 | −295118.19914 |  | −0.019 | 0.0060 |
| Our DFT code | r2scan+rvv10 | 500 | Y48Zn4Sn16 | 29.112 | 43 | −295118.20036 |  | −0.019 | 0.0134 |
